# A pull to the peak of the stress for F2-1: ZrTa2In3F23

Its self-consistent runs, the preliminary ones and those for corrections included. Energies and band edges depend on the cutoff and k-points, and different programs and functionals share no zero. A gap that is reported also takes in k-points off these meshes
| Program | Functional | Cutoff (eV) | Cell | Å³/atom | k-points | Energy (eV) | Band edges on its mesh (eV) | Pressure (GPa) | Largest force (eV/Å) |
| --- | --- | --- | --- | --- | --- | --- | --- | --- | --- |
| Our DFT code | r2scan+rvv10 | 500 | In6Zr2Ta4F46 | 13.757 | 10 | −119101.77825 | 1.6472 7.2023 | −0.000 | 0.0006 |
| Our DFT code | r2scan+rvv10 | 500 | In6Zr2Ta4F46 | 13.757 | 30 | −119101.77824 | 1.6455 7.2023 | −0.000 | 0.0006 |
| Our DFT code | r2scan+rvv10 | 500 | In6Zr2Ta4F46 | 13.816 | 11 | −119101.76937 | 1.5920 7.1542 | −0.029 | 0.0007 |
| Our DFT code | r2scan+rvv10 | 500 | In6Zr2Ta4F46 | 13.955 | 11 | −119101.76107 | 1.4795 7.0222 | −0.333 | 0.0005 |
| Our DFT code | r2scan+rvv10 | 500 | In6Zr2Ta4F46 | 13.955 | 11 | −119101.76246 | 1.4725 7.0317 | −0.225 | 0.0022 |
| Our DFT code | r2scan+rvv10 | 500 | In6Zr2Ta4F46 | 13.816 | 11 | −119101.75731 | 1.5913 7.1577 | −0.058 | 0.0013 |
| Our DFT code | r2scan+rvv10 | 500 | In6Zr2Ta4F46 | 13.816 | 11 | −119101.75643 | 1.5888 7.1585 | 0.008 | 0.0009 |
| Our DFT code | r2scan+rvv10 | 500 | In6Zr2Ta4F46 | 13.816 | 11 | −119101.76324 | 1.5842 7.1583 | −0.042 | 0.0007 |
| Our DFT code | r2scan+rvv10 | 500 | In6Zr2Ta4F46 | 13.852 | 11 | −119101.77107 | 1.5640 7.1203 | −0.097 | 0.0010 |
| Our DFT code | r2scan+rvv10 | 500 | In6Zr2Ta4F46 | 13.853 | 11 | −119101.77103 | 1.5626 7.1194 | −0.098 | 0.0023 |
| Our DFT code | r2scan+rvv10 | 500 | In6Zr2Ta4F46 | 14.136 | 11 | −119101.66856 | 1.3252 6.8781 | −0.345 | 0.0007 |
| Our DFT code | r2scan+rvv10 | 500 | In6Zr2Ta4F46 | 14.143 | 11 | −119101.67272 | 1.3164 6.8743 | −0.303 | 0.0007 |
| Our DFT code | r2scan+rvv10 | 500 | In6Zr2Ta4F46 | 14.154 | 11 | −119101.63107 | 1.3012 6.8627 | −0.156 | 0.0005 |
| Our DFT code | r2scan+rvv10 | 500 | In6Zr2Ta4F46 | 14.147 | 11 | −119101.67596 | 1.3104 6.8721 | −0.274 | 0.0007 |
| Our DFT code | r2scan+rvv10 | 500 | In6Zr2Ta4F46 | 14.145 | 11 | −119101.67638 | 1.3120 6.8750 | −0.259 | 0.0009 |
| Our DFT code | r2scan+rvv10 | 500 | In6Zr2Ta4F46 | 14.144 | 11 | −119101.67652 | 1.3123 6.8756 | −0.255 | 0.0012 |
| Our DFT code | r2scan+rvv10 | 500 | In6Zr2Ta4F46 | 14.143 | 11 | −119101.67655 | 1.3135 6.8770 | −0.252 | 0.0014 |
| Our DFT code | r2scan+rvv10 | 500 | In6Zr2Ta4F46 | 13.948 | 11 | −119101.74939 | 1.4832 7.0372 | −0.192 | 0.0015 |
| Our DFT code | r2scan+rvv10 | 500 | In6Zr2Ta4F46 | 13.948 | 11 | −119101.74944 | 1.4826 7.0369 | −0.192 | 0.0016 |
| Our DFT code | r2scan+rvv10 | 500 | In6Zr2Ta4F46 | 14.043 | 11 | −119101.71449 | 1.4041 6.9558 | −0.278 | 0.0016 |
| Our DFT code | r2scan+rvv10 | 500 | In6Zr2Ta4F46 | 14.045 | 11 | −119101.71460 | 1.4021 6.9543 | −0.274 | 0.0009 |
| Our DFT code | r2scan+rvv10 | 500 | In6Zr2Ta4F46 | 14.046 | 11 | −119101.71462 | 1.4016 6.9539 | −0.272 | 0.0017 |
| Our DFT code | r2scan+rvv10 | 500 | In6Zr2Ta4F46 | 14.143 | 11 | −119101.67081 | 1.3174 6.8740 | −0.321 | 0.0015 |
| Our DFT code | r2scan+rvv10 | 500 | In6Zr2Ta4F46 | 14.209 | 11 | −119101.67008 | 1.2610 6.8196 | −0.327 | 0.0008 |
| Our DFT code | r2scan+rvv10 | 500 | In6Zr2Ta4F46 | 14.157 | 11 | −119101.67551 | 1.3028 6.8631 | −0.290 | 0.0010 |
| Our DFT code | r2scan+rvv10 | 500 | In6Zr2Ta4F46 | 14.144 | 11 | −119101.67631 | 1.3135 6.8753 | −0.262 | 0.0008 |
| Our DFT code | r2scan+rvv10 | 500 | In6Zr2Ta4F46 | 14.139 | 11 | −119101.67651 | 1.3162 6.8797 | −0.248 | 0.0015 |
| Our DFT code | r2scan+rvv10 | 500 | In6Zr2Ta4F46 | 14.142 | 11 | −119101.67656 | 1.3145 6.8777 | −0.252 | 0.0020 |
| Our DFT code | r2scan+rvv10 | 500 | In6Zr2Ta4F46 | 13.997 | 11 | −119101.73338 | 1.4419 6.9950 | −0.235 | 0.0021 |
| Our DFT code | r2scan+rvv10 | 500 | In6Zr2Ta4F46 | 14.094 | 11 | −119101.69361 | 1.3556 6.9192 | −0.237 | 0.0016 |
| Our DFT code | r2scan+rvv10 | 500 | In6Zr2Ta4F46 | 14.128 | 11 | −119101.69360 | 1.3265 6.8903 | −0.253 | 0.0015 |
| Our DFT code | r2scan+rvv10 | 500 | In6Zr2Ta4F46 | 14.114 | 11 | −119101.69393 | 1.3393 6.9028 | −0.246 | 0.0004 |
| Our DFT code | r2scan+rvv10 | 500 | In6Zr2Ta4F46 | 14.113 | 11 | −119101.69399 | 1.3396 6.9036 | −0.241 | 0.0014 |
